# Excerpts of the magnetic runs: Rb3Er2Cl3O12 (part 1 of 4)

The nominal charges in Rb3Er2Cl3O12 are Rb +1, Er +3, Cl +5 and O -2.

Starting structure, polymorph S2, as r²SCAN+rVV10 relaxed it
atoms  volume (Å³ an atom)
40     19.960

Our DFT code, linear response in r²SCAN+U, polymorph S2, in a first state, with U in = Er 4.0 eV, cell repeated 2×1×1
Crystal: 80 atoms, lattice volume = 1596.768 Å³
The response gave no U.

Our DFT code, linear response in r²SCAN+U, polymorph S2, in the lowest state of the search below, with U in = Er 4.0 eV, cell repeated 2×1×1
Crystal: 80 atoms, lattice volume = 1596.768 Å³
Er (atom 36 and its equivalents): n₀ = 10.9997, χ₀ = -0.0141 eV⁻¹, χ = -0.0140 eV⁻¹, U = 0.558 eV
Er (atom 37 and its equivalents): n₀ = 10.9997, χ₀ = -0.0141 eV⁻¹, χ = -0.0140 eV⁻¹, U = 0.554 eV
Er (atom 38 and its equivalents): n₀ = 11.0006, χ₀ = -0.0150 eV⁻¹, χ = -0.0149 eV⁻¹, U = 0.559 eV
Er (atom 39 and its equivalents): n₀ = 11.0007, χ₀ = -0.0150 eV⁻¹, χ = -0.0149 eV⁻¹, U = 0.550 eV

U by element, polymorph S2. The U used comes from the state before the last search, as the mean over that element's sites, and the last column is how far it moves when recalculated in that search's lowest state
element  U used (eV)  from                           change (eV)
Er       4.0          not calculated: a trial value  no usable value

Occupation-matrix control in r²SCAN+U, polymorph S2, Er with 11 electrons: 63 of 63 starts converged (its two orbital bases give 63 distinct high-spin fillings), and the lowest 10 are listed.
  
start                                                                              above lowest (eV an ion)  gap (eV)  moments (μB)
↑ x3 y3 z3 x(y2-z2) y(z2-x2) z(x2-y2) xyz, ↓ y3 z3 x(y2-z2) xyz                    0.0000                    0.19      O |m| 0.00 to 0.58 Er |m| 2.96 to 2.96
↑ z3 xz2 yz2 z(x2-y2) xyz x(x2-3y2) y(3x2-y2), ↓ xz2 yz2 xyz y(3x2-y2)             0.0016                    0.20      O |m| 0.00 to 0.58 Er |m| 2.96 to 2.96
↑ x3 y3 z3 x(y2-z2) y(z2-x2) z(x2-y2) xyz, ↓ x3 y3 y(z2-x2) xyz                    0.0018                    0.13      O |m| 0.00 to 0.58 Er |m| 2.96 to 2.96
↑ z3 xz2 yz2 z(x2-y2) xyz x(x2-3y2) y(3x2-y2), ↓ xz2 yz2 xyz x(x2-3y2)             0.0020                    0.18      O |m| 0.00 to 0.58 Er |m| 2.96 to 2.96
↑ x3 y3 z3 x(y2-z2) y(z2-x2) z(x2-y2) xyz, ↓ x3 y3 x(y2-z2) xyz                    0.0029                    0.15      O |m| 0.00 to 0.58 Er |m| 2.96 to 2.96
↑ z3 xz2 yz2 z(x2-y2) xyz x(x2-3y2) y(3x2-y2), ↓ xz2 xyz x(x2-3y2) y(3x2-y2)       0.0059                    0.12      O |m| 0.00 to 0.58 Er |m| 2.96 to 2.96
↑ x3 y3 z3 x(y2-z2) y(z2-x2) z(x2-y2) xyz, ↓ x3 y3 z3 z(x2-y2)                     0.0059                    0.12      O |m| 0.00 to 0.58 Er |m| 2.96 to 2.96
↑ z3 xz2 yz2 z(x2-y2) xyz x(x2-3y2) y(3x2-y2), ↓ yz2 z(x2-y2) x(x2-3y2) y(3x2-y2)  0.0098                    0.13      O |m| 0.00 to 0.58 Er |m| 2.96 to 2.96
↑ z3 xz2 yz2 z(x2-y2) xyz x(x2-3y2) y(3x2-y2), ↓ z(x2-y2) xyz x(x2-3y2) y(3x2-y2)  0.0159                    0.19      O |m| 0.00 to 0.58 Er |m| 2.96 to 2.97
↑ z3 xz2 yz2 z(x2-y2) xyz x(x2-3y2) y(3x2-y2), ↓ z3 yz2 z(x2-y2) x(x2-3y2)         0.0195                    0.16      O |m| 0.00 to 0.58 Er |m| 2.96 to 2.97

The routes to the ground state at that U, polymorph S2. Each is named for its start, which the run is free to leave. The fillings tried have the nominal charge's count of electrons, or one within an electron of it. Where none of them beat the state that the search began with, an element's lowest filling is that state's
route                          E (eV)         gap (eV)  moments (μB)
lowest of all                  -88211.37713   0.189     O |m| 0.00 to 0.58 Er -2.96,+2.96,+2.96,+2.96
each element's lowest filling  -88211.29285   0.121     O |m| 0.00 to 0.58 Er +2.97,+2.96,+2.96,+2.96
Our code's search              -88211.3693    0.29      O |m| 0.00 to 0.58 Er -2.96,+2.96,+2.96,+2.96
U-ramping                      not converged            none

Unlike fillings after relaxation of the cell and atoms in r²SCAN+U+D4, polymorph S2. The spin orders are calculated on filling 2
state      atoms  volume (Å³ an atom)  space group  E (eV)        gap (eV)  moments (μB)
filling 1  40     20.593               P1           -88213.36702  0.161     O |m| 0.00 to 0.57 Er +2.97,+2.96,+2.96,+2.96
filling 2  40     20.536               P1           -88213.42692  0.104     O |m| 0.00 to 0.57 Er +2.97,+2.96,+2.96,+2.96

The same in HSE06+D4, polymorph S2
state      E (eV)        gap (eV)  moments (μB)
filling 2  -88061.40948  1.379     O |m| 0.00 to 0.57 Er +2.96,+2.96,+2.95,+2.95
filling 1  -88061.40369  1.561     O |m| 0.00 to 0.57 Er -2.96,-2.96,-2.95,-2.95

The primitive cell to which the supercells and wavevectors below refer, and its spins, polymorph S2
a =   6.2940   0.0063  -0.0622  (Å; length 6.294)
b =  -0.0459   6.3225   0.1397  (Å; length 6.324)
c =  -1.9081  -0.6110  20.6479  (Å; length 20.745)
element  fractional position   moment (μB)
O        0.1950 0.8419 0.4072  +0.57
O        0.3686 0.3344 0.4173  +0.57
O        0.5056 0.7025 0.5864  +0.57
O        0.2094 0.1649 0.5820  -0.57
O        0.8373 0.2993 0.3561  -0.56
O        0.7374 0.8025 0.3578  +0.56
O        0.0136 0.5982 0.5268  -0.57
O        0.6970 0.2281 0.5755  +0.57
Er       0.3896 0.4457 0.8571  +2.96
Er       0.9377 0.5234 0.9247  +2.96
Er       0.3674 0.0292 0.9401  +2.96
Er       0.9594 0.9406 0.8423  +2.96


The order that is called the lowest from here on, polymorph S2
udduududdduu in 100/010/001

Heisenberg fit, E = −Σ J s·s′ over pairs of unit spins within 10.0 Å, polymorph S2: 37 orders, rms energy 193.821 meV, rms miss of an order that is left out 193.822 meV
pair   distance (Å)  pairs a cell  J (meV)         error (meV)
Er–Er  3.15–3.33     4             not determined
Er–Er  3.62–3.62     1             not determined
Er–Er  4.06–4.17     6             not determined
Er–Er  4.46–4.46     1             not determined
Er–Er  4.78–4.86     4             not determined
Er–Er  6.29–6.32     8             not determined
Er–Er  6.57–6.69     2             not determined
Er–Er  6.77–6.88     3             not determined
Er–Er  7.20–7.31     5             not determined
Er–Er  7.52–7.67     3             not determined
Er–Er  7.77–7.77     2             not determined
Er–Er  8.19–8.19     1             not determined
Er–Er  8.89–8.95     9             not determined
Er–Er  9.14–9.14     2             not determined
Er–Er  9.40–9.53     5             not determined
Er–Er  9.71–9.88     5             not determined
Er–O   6.24–6.39     3             not determined
Er–O   6.47–6.58     4             not determined
Er–O   7.00–7.00     1             not determined
Er–O   7.26–7.44     3             not determined
Er–O   7.49–7.62     2             not determined
Er–O   7.76–7.94     6             not determined
Er–O   7.97–8.10     5             not determined
Er–O   8.19–8.37     5             not determined
Er–O   8.44–8.54     3             not determined
Er–O   8.65–8.75     5             not determined
Er–O   8.87–9.04     5             not determined
Er–O   9.12–9.31     4             not determined
Er–O   9.32–9.48     10            not determined
Er–O   9.57–9.75     11            not determined
Er–O   9.80–9.98     8             not determined
O–O    3.00–3.18     7             not determined
O–O    3.20–3.37     8             not determined
O–O    3.42–3.54     3             not determined
O–O    3.81–3.99     11            not determined
O–O    4.06–4.22     7             not determined
O–O    4.69–4.84     2             not determined
O–O    4.97–5.12     6             not determined
O–O    5.18–5.32     4             not determined
O–O    5.45–5.65     8             not determined
O–O    5.70–5.80     3             not determined
O–O    5.92–6.10     10            not determined
O–O    6.12–6.29     14            not determined
O–O    6.32–6.51     14            not determined
O–O    6.55–6.74     7             not determined
O–O    6.81–6.89     5             not determined
O–O    7.01–7.17     11            not determined
O–O    7.25–7.43     4             not determined
O–O    7.68–7.87     10            not determined
O–O    7.90–8.09     10            not determined
O–O    8.10–8.25     8             not determined
O–O    8.32–8.50     6             not determined
O–O    8.55–8.73     6             not determined
O–O    8.77–8.95     22            not determined
O–O    8.97–9.15     8             not determined
O–O    9.18–9.37     7             not determined
O–O    9.39–9.57     19            not determined
O–O    9.60–9.80     11            not determined
O–O    9.82–9.98     9             not determined
a spin had nearly vanished in some of the runs that this fit was given, which can distort the couplings




No Monte Carlo for polymorph S2, as the fit doesn't determine the couplings: it misses an order that is left out by over two fifths of the rms energy
range of the orders' energies, a spin, over k_B (K): 586
a spin had nearly vanished in some of the runs, so this range can include the cost of losing it, and not only that of turning spins

The lowest order after its own relaxation in r²SCAN+U+D4, polymorph S2
state         atoms  volume (Å³ an atom)  space group  E (eV)        gap (eV)  moments (μB)
lowest order  40     20.504               P1           -88213.43543  0.238     O |m| 0.00 to 0.57 Er -2.97,-2.96,+2.96,+2.96
runs in which some moments turned over or changed size, to under a third, and which so ended in another state than they started in: this one



Our DFT code, the run with spin–orbit coupling, polymorph S2. Fully relativistic potentials give this energy a zero of its own.
  R²SCAN+U gives a shell that isn't half full too little orbital moment, in an f shell by several times, so its orbital and total
  moments here are unreliable
Magnetization: |M| = 3.9995 μB,  M = (+3.9995, -0.0003, +0.0000) μB
E sigma→0 (E₀):  -88096.574288 eV
--- Hubbard shell moments (per corrected site; Tr N in electrons; μ in μ_B) ---
  shell 0 (Er): Tr N=11.0001  μ_S=(-2.9014, +0.0001, -0.0001)  μ_L=(-0.9697, +0.0016, -0.0016)  μ=(-3.8710, +0.0017, -0.0018)
  shell 1 (Er): Tr N=11.0001  μ_S=(-2.9013, +0.0000, -0.0001)  μ_L=(-0.9696, +0.0015, -0.0014)  μ=(-3.8710, +0.0016, -0.0016)
  shell 2 (Er): Tr N=11.0009  μ_S=(+2.9001, -0.0003, +0.0001)  μ_L=(+0.9717, -0.0070, +0.0035)  μ=(+3.8718, -0.0073, +0.0036)
  shell 3 (Er): Tr N=11.0010  μ_S=(+2.9001, -0.0003, +0.0001)  μ_L=(+0.9721, -0.0071, +0.0035)  μ=(+3.8722, -0.0074, +0.0036)

Our DFT code, high-frequency dielectric response in HSE06, polymorph S2
The run left the spins that it started with, so it sets no share of exact exchange, and the final method is HSE06+D4.

On the structure relaxed in HSE06+D4, polymorph S2 (40 atoms, P1, 21.406 Å³ an atom). The gaps are between the points of a coarse k-mesh, and so are upper limits
method and order          E (eV)        gap (eV)  net moment (μB)  moments (μB)
HSE06+D4, lowest order    -88061.12567  1.405     -6.0             O |m| 0.00 to 0.56 Er -2.96,+2.96,-2.95,+2.95
HSE06+D4, parallel spins  -88060.07022  1.355     14.0             O |m| 0.00 to 0.56 Er +0.98,+2.96,+2.95,+2.95
runs in which some moments turned over or changed size, to under a third, and which so ended in another state than they started in: that relaxation; the first row; the second row
runs in which an O₂ molecule lost its spin, a fault of convergence that leaves the energy too high and can make the gap far too small: that relaxation; the first row
runs in which an ion fell to a lower spin than it had in that relaxation, so that their energies don't compare spin orders: the second row

The lowest order's own cell after that relaxation, and its moments over 0.3 μB, polymorph S2. Some moments turned over or were lost in that relaxation, so this is no longer the lowest order
a =   6.3157  -0.0186   0.0219  (Å; length 6.316)
b =  -0.0701   6.3248   0.0436  (Å; length 6.325)
c =  -1.6346  -0.9256  21.4237  (Å; length 21.506)
element  fractional position   moment (μB)
O        0.2189 0.7952 0.4090  +0.56
O        0.3239 0.2999 0.4129  -0.56
O        0.5168 0.6729 0.5835  +0.56
O        0.2064 0.1469 0.5893  +0.56
O        0.8065 0.3433 0.3519  +0.55
O        0.5009 0.6329 0.5289  +0.55
O        0.1862 0.0778 0.5369  +0.55
O        0.7104 0.8445 0.3562  -0.55
O        0.7246 0.8501 0.4117  -0.56
O        0.8231 0.3516 0.4075  +0.56
O        0.6953 0.1896 0.5872  -0.56
O        0.3067 0.2879 0.3574  -0.55
O        0.6904 0.1424 0.5331  -0.55
O        0.2051 0.7893 0.3534  +0.55
Er       0.4029 0.4401 0.8602  -2.96
Er       0.9484 0.5187 0.9251  -2.96
Er       0.3745 0.0300 0.9397  +2.95
Er       0.9762 0.9292 0.8460  +2.95

Our DFT code, HSE06+D4, polymorph S2: the lowest order once more, with slower mixing and whole bands filled, since none of the final hybrid runs ended in it. It is on the structure that r²SCAN+U+D4 relaxed, at 500 eV and on a 2×2×1 k-mesh
Crystal: 40 atoms, lattice volume = 820.146 Å³
Magnetization: 4.0000 μB (166.0000 up, 162.0000 down)
Absolute magnetization: 28.4074 μB (∫|ρ↑−ρ↓|, with the PAW one-centre terms)
E sigma→0 (E₀):  -88061.433656 eV
gap on that mesh (eV): 1.668
element  moment in r²SCAN+U (μB)  in HSE06 (μB)
O        +0.57                    +0.57
O        -0.57                    -0.57
O        +0.57                    +0.57
O        +0.57                    +0.57
O        +0.56                    +0.56
O        +0.57                    +0.56
O        +0.57                    +0.56
O        -0.56                    -0.56
O        -0.57                    -0.57
O        +0.57                    +0.57
O        +0.57                    +0.57
O        -0.57                    -0.56
O        -0.56                    -0.56
O        +0.57                    +0.57
O        -0.56                    -0.56
O        +0.56                    +0.56
Er       -2.96                    -2.96
Er       -2.96                    -2.96
Er       +2.96                    +2.95
Er       +2.96                    +2.95
this energy is below that of the earlier row "HSE06+D4, lowest order", so that run had converged to an excited state, and isn't the hybrid's ground state
the r²SCAN+U+D4 relaxation, whose moments this run starts from, had already left that order, so this isn't a run of the lowest order itself

Starting structure, polymorph S25, as r²SCAN+rVV10 relaxed it
atoms  volume (Å³ an atom)
40     20.818

Our DFT code, linear response in r²SCAN+U, polymorph S25, in a first state, with U in = Er 4.0 eV, cell repeated 2×1×1
Crystal: 80 atoms, lattice volume = 1665.423 Å³
Er (atom 36 and its equivalents): n₀ = 11.0008, χ₀ = -0.0150 eV⁻¹, χ = -0.0149 eV⁻¹, U = 0.599 eV
Er (atom 37 and its equivalents): n₀ = 11.0005, χ₀ = -0.0149 eV⁻¹, χ = -0.0147 eV⁻¹, U = 0.604 eV
Er (atom 38 and its equivalents): n₀ = 10.9991, χ₀ = -0.0138 eV⁻¹, χ = -0.0136 eV⁻¹, U = 0.719 eV
Er (atom 39 and its equivalents): n₀ = 10.9995, χ₀ = -0.0139 eV⁻¹, χ = -0.0137 eV⁻¹, U = 0.714 eV

Our DFT code, linear response in r²SCAN+U, polymorph S25, in the lowest state of the search below, with U in = Er 4.0 eV, cell repeated 2×1×1
Crystal: 80 atoms, lattice volume = 1665.423 Å³
The response gave no U.

U by element, polymorph S25. The U used comes from the state before the last search, as the mean over that element's sites, and the last column is how far it moves when recalculated in that search's lowest state
element  U used (eV)  from                           change (eV)
Er       4.0          not calculated: a trial value  no usable value

Occupation-matrix control in r²SCAN+U, polymorph S25, Er with 11 electrons: 63 of 63 starts converged (its two orbital bases give 63 distinct high-spin fillings), and the lowest 10 are listed.
  
start                                                                              above lowest (eV an ion)  gap (eV)  moments (μB)
↑ z3 xz2 yz2 z(x2-y2) xyz x(x2-3y2) y(3x2-y2), ↓ xz2 z(x2-y2) x(x2-3y2) y(3x2-y2)  0.0000                    0.20      O |m| 0.00 to 0.58 Er |m| 2.96 to 2.96
↑ x3 y3 z3 x(y2-z2) y(z2-x2) z(x2-y2) xyz, ↓ x3 y3 x(y2-z2) xyz                    0.0019                    0.22      O |m| 0.00 to 0.58 Er |m| 2.96 to 2.96
↑ z3 xz2 yz2 z(x2-y2) xyz x(x2-3y2) y(3x2-y2), ↓ xz2 yz2 z(x2-y2) y(3x2-y2)        0.0020                    0.23      O |m| 0.00 to 0.58 Er |m| 2.96 to 2.96
↑ x3 y3 z3 x(y2-z2) y(z2-x2) z(x2-y2) xyz, ↓ z3 y(z2-x2) z(x2-y2) xyz              0.0046                    0.21      O |m| 0.00 to 0.58 Er |m| 2.96 to 2.96
↑ z3 xz2 yz2 z(x2-y2) xyz x(x2-3y2) y(3x2-y2), ↓ z3 xz2 xyz y(3x2-y2)              0.0048                    0.20      O |m| 0.00 to 0.58 Er |m| 2.96 to 2.96
↑ x3 y3 z3 x(y2-z2) y(z2-x2) z(x2-y2) xyz, ↓ x3 y3 z3 x(y2-z2)                     0.0075                    0.23      O |m| 0.00 to 0.58 Er |m| 2.96 to 2.96
↑ x3 y3 z3 x(y2-z2) y(z2-x2) z(x2-y2) xyz, ↓ x3 y3 z3 y(z2-x2)                     0.1212                    0.13      O |m| 0.00 to 0.58 Er |m| 2.96 to 2.96
↑ x3 y3 z3 x(y2-z2) y(z2-x2) z(x2-y2) xyz, ↓ y3 y(z2-x2) z(x2-y2) xyz              0.1235                    0.14      O |m| 0.00 to 0.58 Er |m| 2.96 to 2.96
↑ z3 xz2 yz2 z(x2-y2) xyz x(x2-3y2) y(3x2-y2), ↓ z3 z(x2-y2) xyz y(3x2-y2)         0.1235                    0.11      O |m| 0.00 to 0.58 Er |m| 2.96 to 2.96
↑ z3 xz2 yz2 z(x2-y2) xyz x(x2-3y2) y(3x2-y2), ↓ yz2 xyz x(x2-3y2) y(3x2-y2)       0.1245                    0.11      O |m| 0.00 to 0.58 Er |m| 2.96 to 2.96

The routes to the ground state at that U, polymorph S25. Each is named for its start, which the run is free to leave. The fillings tried have the nominal charge's count of electrons, or one within an electron of it. Where none of them beat the state that the search began with, an element's lowest filling is that state's
route                          E (eV)         gap (eV)  moments (μB)
lowest of all                  -88211.46354   0.203     O |m| 0.00 to 0.58 Er +2.96,+2.96,+2.96,+2.96
each element's lowest filling  -88211.44025   0.187     O |m| 0.00 to 0.58 Er +2.96,+2.96,+2.96,+2.96
Our code's search              -88208.07055   0.119     O |m| 0.00 to 0.58 Er +2.96,+2.96,-2.96,-1.00
U-ramping                      not converged            none

Unlike fillings after relaxation of the cell and atoms in r²SCAN+U+D4, polymorph S25. The spin orders are calculated on filling 1
state                      atoms  volume (Å³ an atom)  space group  E (eV)        gap (eV)  moments (μB)
filling 1 (stopped short)  40     21.255               P1           -88212.35975  0.046     O |m| 0.00 to 0.58 Er +2.96,+2.96,+2.97,+2.97
filling 2                  40     21.229               P1           -88209.53597  0.272     O |m| 0.00 to 0.58 Er +0.99,+2.96,+2.97,-0.99

The same in HSE06+D4, polymorph S25
state      E (eV)        gap (eV)  moments (μB)
filling 1  -88058.9562   1.338     O |m| 0.00 to 0.58 Er +2.96,+2.96,+2.96,-0.99
filling 2  -88058.56313  1.322     O |m| 0.00 to 0.58 Er -2.95,+0.98,-2.96,+2.96

The primitive cell to which the supercells and wavevectors below refer, and its spins, polymorph S25
a =   6.3840   0.0022  -0.0270  (Å; length 6.384)
b =   1.0214   6.5745   0.0288  (Å; length 6.653)
c =   2.4299   1.0907  20.2534  (Å; length 20.428)
element  fractional position   moment (μB)
O        0.0141 0.2211 0.6366  +0.57
O        0.5939 0.6430 0.4962  +0.57
O        0.5427 0.6101 0.6460  +0.58
O        0.6345 0.0376 0.5624  +0.57
O        0.8408 0.7242 0.7419  +0.56
O        0.0247 0.6479 0.5561  -0.57
Er       0.9932 0.4468 0.0497  +2.96
Er       0.5767 0.2913 0.0141  +2.96
Er       0.0254 0.9455 0.9985  +2.96
Er       0.5432 0.7916 0.0655  +2.96







No Monte Carlo for polymorph S25, as the fit doesn't determine the couplings: it misses an order that is left out by over two fifths of the rms energy
range of the orders' energies, a spin, over k_B (K): 2.29e+03
a spin had nearly vanished in some of the runs, so this range can include the cost of losing it, and not only that of turning spins

The lowest order after its own relaxation in r²SCAN+U+D4, polymorph S25
state         atoms  volume (Å³ an atom)  space group  E (eV)        gap (eV)  moments (μB)
lowest order  40     21.253               P1           -88213.40178  0.283     O |m| 0.00 to 0.58 Er +2.96,-2.96,+2.97,-2.96
runs in which some moments turned over or changed size, to under a third, and which so ended in another state than they started in: this one



Our DFT code, the run with spin–orbit coupling, polymorph S25. Fully relativistic potentials give this energy a zero of its own.
  R²SCAN+U gives a shell that isn't half full too little orbital moment, in an f shell by several times, so its orbital and total
  moments here are unreliable
Magnetization: |M| = 5.9974 μB,  M = (-5.9974, +0.0000, -0.0002) μB
E sigma→0 (E₀):  -88096.117385 eV
--- Hubbard shell moments (per corrected site; Tr N in electrons; μ in μ_B) ---
  shell 0 (Er): Tr N=11.0012  μ_S=(+2.8999, +0.0001, -0.0001)  μ_L=(+0.9753, +0.0025, -0.0021)  μ=(+3.8752, +0.0026, -0.0022)
  shell 1 (Er): Tr N=11.0010  μ_S=(-2.9003, -0.0001, +0.0001)  μ_L=(-0.9755, -0.0024, +0.0023)  μ=(-3.8759, -0.0025, +0.0025)
  shell 2 (Er): Tr N=10.9993  μ_S=(+2.9025, -0.0002, +0.0003)  μ_L=(+0.9739, -0.0047, +0.0060)  μ=(+3.8764, -0.0049, +0.0063)
  shell 3 (Er): Tr N=10.9998  μ_S=(-2.9022, +0.0002, -0.0003)  μ_L=(-0.9736, +0.0047, -0.0060)  μ=(-3.8758, +0.0049, -0.0063)

Our DFT code, high-frequency dielectric response in HSE06, polymorph S25
The run gave no tensor, so it sets no share of exact exchange, and the final method is HSE06+D4.



Our DFT code, HSE06+D4, polymorph S25: the lowest order once more, with slower mixing and whole bands filled, since none of the final hybrid runs ended in it. It is on the structure that r²SCAN+U+D4 relaxed, at 500 eV and on a 2×2×1 k-mesh
Crystal: 40 atoms, lattice volume = 850.107 Å³
Magnetization: 8.0000 μB (168.0000 up, 160.0000 down)
Absolute magnetization: 28.4930 μB (∫|ρ↑−ρ↓|, with the PAW one-centre terms)
E sigma→0 (E₀):  -88061.410494 eV
gap on that mesh (eV): 1.690
element  moment in r²SCAN+U (μB)  in HSE06 (μB)
O        +0.57                    +0.57
O        +0.57                    +0.57
O        -0.57                    -0.57
O        +0.57                    +0.57
O        -0.56                    -0.56
O        +0.57                    +0.57
O        +0.57                    +0.56
O        +0.57                    +0.56
O        +0.56                    +0.55
O        +0.58                    +0.58
O        +0.57                    +0.56
O        +0.57                    +0.56
O        +0.57                    +0.57
O        -0.56                    -0.56
O        +0.57                    +0.57
O        -0.56                    -0.56
Er       +2.96                    +2.95
Er       -2.96                    -2.96
Er       +2.96                    +2.96
Er       -2.96                    -2.96
this energy is below that of the earlier row "HSE06+D4, lowest order", so that run had converged to an excited state, and isn't the hybrid's ground state
the r²SCAN+U+D4 relaxation, whose moments this run starts from, had already left that order, so this isn't a run of the lowest order itself

Starting structure, polymorph S3, as r²SCAN+rVV10 relaxed it
atoms  volume (Å³ an atom)
40     20.059

Our DFT code, linear response in r²SCAN+U, polymorph S3, in a first state, with U in = Er 4.0 eV, cell repeated 2×1×1
Crystal: 80 atoms, lattice volume = 1604.728 Å³
The response gave no U.

Our DFT code, linear response in r²SCAN+U, polymorph S3, in the lowest state of the search below, with U in = Er 4.0 eV, cell repeated 2×1×1
Crystal: 80 atoms, lattice volume = 1604.728 Å³
The response gave no U.

U by element, polymorph S3. The U used comes from the state before the last search, as the mean over that element's sites, and the last column is how far it moves when recalculated in that search's lowest state
element  U used (eV)  from                           change (eV)
Er       4.0          not calculated: a trial value  no usable value

Occupation-matrix control in r²SCAN+U, polymorph S3, Er with 11 electrons: 62 of 63 starts converged (its two orbital bases give 63 distinct high-spin fillings), and the lowest 10 are listed.
  
start                                                                        above lowest (eV an ion)  gap (eV)  moments (μB)
↑ x3 y3 z3 x(y2-z2) y(z2-x2) z(x2-y2) xyz, ↓ x3 z3 y(z2-x2) xyz              0.0000                    0.16      O |m| 0.00 to 0.58 Er |m| 2.96 to 2.96
↑ z3 xz2 yz2 z(x2-y2) xyz x(x2-3y2) y(3x2-y2), ↓ z3 yz2 x(x2-3y2) y(3x2-y2)  0.0007                    0.16      O |m| 0.00 to 0.58 Er |m| 2.96 to 2.96
↑ z3 xz2 yz2 z(x2-y2) xyz x(x2-3y2) y(3x2-y2), ↓ xz2 yz2 z(x2-y2) x(x2-3y2)  0.0087                    0.12      O |m| 0.00 to 0.58 Er |m| 2.96 to 2.96
↑ z3 xz2 yz2 z(x2-y2) xyz x(x2-3y2) y(3x2-y2), ↓ z3 z(x2-y2) xyz y(3x2-y2)   0.0099                    0.13      O |m| 0.00 to 0.58 Er |m| 2.96 to 2.96
↑ x3 y3 z3 x(y2-z2) y(z2-x2) z(x2-y2) xyz, ↓ x3 z3 x(y2-z2) z(x2-y2)         0.0184                    0.11      O |m| 0.00 to 0.58 Er |m| 2.96 to 2.96
↑ z3 xz2 yz2 z(x2-y2) xyz x(x2-3y2) y(3x2-y2), ↓ xz2 yz2 xyz y(3x2-y2)       0.0204                    0.12      O |m| 0.00 to 0.58 Er |m| 2.96 to 2.96
↑ z3 xz2 yz2 z(x2-y2) xyz x(x2-3y2) y(3x2-y2), ↓ z3 xz2 yz2 x(x2-3y2)        0.0238                    0.20      O |m| 0.00 to 0.58 Er |m| 2.96 to 2.96
↑ z3 xz2 yz2 z(x2-y2) xyz x(x2-3y2) y(3x2-y2), ↓ z3 yz2 z(x2-y2) xyz         0.0268                    0.18      O |m| 0.00 to 0.58 Er |m| 2.96 to 2.96
↑ x3 y3 z3 x(y2-z2) y(z2-x2) z(x2-y2) xyz, ↓ x3 y3 x(y2-z2) y(z2-x2)         0.0339                    0.12      O |m| 0.00 to 0.58 Er |m| 2.96 to 2.96
↑ x3 y3 z3 x(y2-z2) y(z2-x2) z(x2-y2) xyz, ↓ x3 z3 x(y2-z2) xyz              0.0350                    0.13      O |m| 0.00 to 0.58 Er |m| 2.96 to 2.96

The routes to the ground state at that U, polymorph S3. Each is named for its start, which the run is free to leave. The fillings tried have the nominal charge's count of electrons, or one within an electron of it. Where none of them beat the state that the search began with, an element's lowest filling is that state's
route                          E (eV)         gap (eV)  moments (μB)
lowest of all                  -88211.58732   0.162     O |m| 0.00 to 0.58 Er +2.96,+2.96,+2.96,+2.96
each element's lowest filling  -88211.55074   0.118     O |m| 0.00 to 0.58 Er +2.96,+2.96,+2.96,+2.96
Our code's search              -88211.10991   0.098     O |m| 0.00 to 0.58 Er -2.96,+2.96,+2.96,+2.96
U-ramping                      not converged            none

Unlike fillings after relaxation of the cell and atoms in r²SCAN+U+D4, polymorph S3. The spin orders are calculated on filling 2
state      atoms  volume (Å³ an atom)  space group  E (eV)        gap (eV)  moments (μB)
filling 1  40     20.512               P1           -88213.08947  0.025     O |m| 0.00 to 0.58 Er +2.96,-2.96,+2.97,+2.97
filling 2  40     20.501               P1           -88213.53495  0.195     O |m| 0.00 to 0.58 Er +2.96,+2.96,+2.97,+2.96

The same in HSE06+D4, polymorph S3
state      E (eV)        gap (eV)  moments (μB)
filling 2  -88059.96242  1.535     O |m| 0.00 to 0.58 Er -0.99,+2.96,+2.96,+2.96
filling 1  -88061.39811  1.082     O |m| 0.00 to 0.58 Er +2.95,-2.96,+2.96,+2.96

The primitive cell to which the supercells and wavevectors below refer, and its spins, polymorph S3
a =   6.3782   0.0080  -0.0241  (Å; length 6.378)
b =   0.9772   6.5890  -0.0265  (Å; length 6.661)
c =   0.9301   2.0356  19.5059  (Å; length 19.634)
element  fractional position   moment (μB)
O        0.9854 0.1844 0.6681  +0.57
O        0.0237 0.1105 0.5100  -0.56
O        0.7378 0.5337 0.4991  -0.56
O        0.2272 0.7296 0.7163  +0.57
O        0.4998 0.9521 0.5255  -0.56
O        0.5139 0.3335 0.6922  +0.58
O        0.7278 0.7406 0.7233  +0.56
O        0.2217 0.4701 0.5590  +0.56
Er       0.9748 0.4743 0.0463  +2.96
Er       0.5502 0.3213 0.0097  +2.96
Er       0.9949 0.9796 0.9934  +2.96
Er       0.5300 0.8150 0.0625  +2.96

Collinear spin orders in r²SCAN+U, polymorph S3, with the occupation matrices held (which in tests changed such energies by up to about a third), with each oxygen molecule as one spin at its centre: the lowest 14 of 33, each against parallel spins in its own supercell (rows of the matrix on the primitive cell)
supercell    spins                     above parallel (meV a primitive cell)  gap (eV)
100/010/001  uuududddudud              -93.076                                0.26
100/011/002  uduudddduddddudduduuduuu  -80.566                                0.24
100/010/001  uuuddudddddd              -76.860                                0.18
100/010/001  uuudududdddd              -75.703                                0.15
100/010/001  uddduddududu              -75.276                                0.19
100/010/001  uuuudddduudd              -74.984                                0.19
100/010/001  uuuuduudduud              -74.443                                0.17
100/010/001  udduuuuuduud              -69.533                                0.17
100/010/001  udduudduuuuu              -68.154                                0.20
100/010/001  uudddduuuuuu              -68.011                                0.20
100/011/002  uduuuddduddududdduuududu  -67.772                                0.25
100/010/001  uuddudduduud              -67.746                                0.22
100/010/001  uduudddddduu              -65.717                                0.17
100/010/001  uuuddduddddd              -61.271                                0.17

The order that is called the lowest from here on, polymorph S3
uuududddudud in 100/010/001

Orders of polymorph S3 that are left out of that ranking and of the fit
supercell    spins                     above parallel (meV a primitive cell)  why
100/010/001  dduddududduu              451.629                                It lies far off the others' fit, as when an f shell's orbitals turn.
100/010/001  uuuuuddudddd              433.901                                It lies far off the others' fit, as when an f shell's orbitals turn.
100/010/001  uddududuuuuu              431.539                                It lies far off the others' fit, as when an f shell's orbitals turn.
100/010/001  uddudddududu              422.989                                It lies far off the others' fit, as when an f shell's orbitals turn.
100/011/002  uduudddddddddudduuuudddd  169.341                                It lies far off the others' fit, as when an f shell's orbitals turn.





